# A search for the voltage window for S40: Na2Li2TiSiF12

Its self-consistent runs, the preliminary ones and those for corrections included. Energies and band edges depend on the cutoff and k-points, and different programs and functionals share no zero
| Program | Functional | Cutoff (eV) | Cell | Å³/atom | k-points | Energy (eV) | Pressure (GPa) | Largest force (eV/Å) |
| --- | --- | --- | --- | --- | --- | --- | --- | --- |
| VASP | r2scan+rvv10 (spin) | 500 | Li4Ti2F12 | 10.523 | 9 | −143.53589 |  | 0.0385 |
| VASP | r2scan+rvv10 | 600 | Li4Ti2F12 | 10.349 | 6 | −143.55449 | −0.008 | 0.0038 |
| VASP | r2scan+rvv10 | 600 | Li4Ti2F12 | 10.349 | 18 | −143.55454 | −0.084 | 0.0045 |
| VASP | r2scan+rvv10 (spin) | 500 | Li6Si3F18 | 9.631 | 10 | −193.22215 |  | 0.0430 |
| VASP | r2scan+rvv10 | 600 | Li6Si3F18 | 9.460 | 6 | −193.21027 | −0.025 | 0.0088 |
| VASP | r2scan+rvv10 | 600 | Li6Si3F18 | 9.460 | 19 | −193.21031 | −0.156 | 0.0083 |
| VASP | r2scan+rvv10 (spin) | 500 | Na6Ti3F18 | 13.632 | 6 | −209.46399 |  | 0.0530 |
| VASP | r2scan+rvv10 | 600 | Na6Ti3F18 | 13.264 | 3 | −209.42937 | 0.018 | 0.0052 |
| VASP | r2scan+rvv10 | 600 | Na6Ti3F18 | 13.264 | 14 | −209.43341 | 0.083 | 0.0051 |
| VASP | r2scan+rvv10 (spin) | 500 | Li1F1 | 8.176 | 20 | −13.27824 |  | 0.0000 |
| VASP | r2scan+rvv10 | 600 | Li1F1 | 7.865 | 16 | −13.28396 | 0.098 | 0.0000 |
| VASP | r2scan+rvv10 | 600 | Li1F1 | 7.865 | 56 | −13.28395 | −0.220 | 0.0000 |
| VASP | r2scan+rvv10 (spin) | 500 | Li2Ti2F8 | 10.799 | 12 | −102.23002 |  | 1.2594 |
| VASP | r2scan+rvv10 (spin) | 600 | Li2Ti2F8 | 10.758 | 12 | −102.40649 | −0.011 | 0.0138 |
| VASP | r2scan+rvv10 (spin) | 600 | Li2Ti2F8 | 10.758 | 55 | −102.40863 | 0.050 | 0.0134 |
| VASP | r2scan+rvv10 | 500 | Li2Ti2F8 | 10.758 | 18 | −102.29218 |  | 0.6669 |
| VASP | r2scan+rvv10 (spin) | 500 | Li2Ti2F8 | 10.758 | 18 | −102.37745 |  | 0.0196 |
| VASP | r2scan+rvv10 (spin) | 500 | Li2Ti2F8 | 10.758 | 18 | −102.55438 |  | 0.9146 |
| VASP | r2scan+rvv10 (spin) | 500 | Li4Ti4F16 | 10.758 | 11 | −205.17010 |  | 0.8439 |
| VASP | r2scan+rvv10 (spin) | 500 | Li2Ti2F8 | 10.758 | 20 | −102.37589 |  | 0.0193 |
| VASP | r2scan+rvv10 (spin) | 500 | Li4Ti4F16 | 10.758 | 12 | −205.17086 |  | 0.9144 |
| VASP | r2scan+rvv10 (spin) | 500 | Li4Ti4F16 | 10.758 | 13 | −205.10456 |  | 0.8450 |
| VASP | r2scan+rvv10 (spin) | 500 | Li4Ti4F16 | 10.758 | 14 | −205.15054 |  | 0.8459 |
| VASP | r2scan+rvv10 (spin) | 600 | Li4Ti4F16 | 10.885 | 8 | −205.75093 | −0.009 | 0.0100 |
| VASP | r2scan+rvv10 (spin) | 600 | Li4Ti4F16 | 10.898 | 8 | −205.75027 | 0.022 | 0.0010 |
| VASP | r2scan+rvv10 (spin) | 600 | Li4Ti4F16 | 10.894 | 6 | −205.74120 | 0.015 | 0.0095 |
| VASP | r2scan+rvv10 (spin) | 600 | Li4Ti4F16 | 10.901 | 6 | −205.74175 | −0.003 | 0.0052 |
| VASP | r2scan+rvv10 (spin) | 500 | Li2Ti2F8 | 10.799 | 26 | −102.22985 |  | 1.2603 |
| VASP | r2scan+rvv10 (spin) | 500 | Li2Ti2F8 | 10.799 | 26 | −102.38829 |  | 1.6315 |
| VASP | r2scan+rvv10 (spin) | 500 | Li4Ti4F16 | 10.799 | 18 | −204.46162 |  | 1.2581 |
| VASP | r2scan+rvv10 (spin) | 600 | Li2Ti2F8 | 10.883 | 12 | −102.86694 | 0.000 | 0.0047 |
| VASP | r2scan+rvv10 (spin) | 600 | Li2Ti2F8 | 10.884 | 12 | −102.87633 | 0.022 | 0.0046 |
| VASP | r2scan+rvv10 (spin) | 500 | Li2Ti2F8 | 10.898 | 26 | −102.83297 |  | 0.0981 |
| VASP | r2scan+rvv10 (spin) | 500 | Li2Ti2F8 | 10.898 | 26 | −102.85351 |  | 0.0213 |
| VASP | r2scan+rvv10 (spin) | 500 | Li4Ti4F16 | 10.898 | 18 | −205.72125 |  | 0.1487 |
| VASP | r2scan+rvv10 (spin) | 500 | Li2Ti2F8 | 10.898 | 33 | −102.83384 |  | 0.0980 |
| VASP | r2scan+rvv10 (spin) | 500 | Li4Ti4F16 | 10.898 | 18 | −205.69358 |  | 0.0203 |
| VASP | r2scan+rvv10 (spin) | 600 | Li2Ti2F8 | 10.898 | 36 | −102.85595 | 0.016 | 0.1183 |
| VASP | r2scan+rvv10 (spin) | 500 | Na4Ti4F16 | 13.132 | 8 | −201.72676 |  | 0.2120 |
| VASP | r2scan+rvv10 (spin) | 600 | Na4Ti4F16 | 12.846 | 8 | −201.81444 | −0.004 | 0.0192 |
| VASP | r2scan+rvv10 (spin) | 600 | Na4Ti4F16 | 12.846 | 22 | −201.81354 | 0.115 | 0.0189 |
| VASP | r2scan+rvv10 | 500 | Na4Ti4F16 | 12.846 | 12 | −199.58300 |  | 0.1948 |
| VASP | r2scan+rvv10 (spin) | 500 | Na4Ti4F16 | 12.846 | 12 | −201.80833 |  | 0.0255 |
| VASP | r2scan+rvv10 (spin) | 500 | Na4Ti4F16 | 12.846 | 12 | −201.82660 |  | 0.0394 |
| VASP | r2scan+rvv10 (spin) | 500 | Na4Ti4F16 | 12.846 | 12 | −201.80832 |  | 0.0252 |
| VASP | r2scan+rvv10 (spin) | 600 | Na4Ti4F16 | 12.846 | 22 | −201.83189 | 0.072 | 0.0378 |
| VASP | r2scan+rvv10 (spin) | 500 | Li18F36Ti6 | 10.697 | 4 | −466.97250 |  | 0.5176 |
| VASP | r2scan+rvv10 (spin) | 600 | Li18F36Ti6 | 10.184 | 4 | −467.58565 | −0.047 | 0.0180 |
| VASP | r2scan+rvv10 | 500 | Li18F36Ti6 | 10.184 | 4 | −463.21444 |  | 0.0924 |
| VASP | r2scan+rvv10 (spin) | 500 | Li18F36Ti6 | 10.184 | 4 | −467.57158 |  | 0.0328 |
| VASP | r2scan+rvv10 (spin) | 500 | Li18F36Ti6 | 10.184 | 4 | −467.57092 |  | 0.0326 |
| VASP | r2scan+rvv10 (spin) | 500 | Li18F36Ti6 | 10.184 | 4 | −467.57106 |  | 0.0326 |
| VASP | r2scan+rvv10 (spin) | 600 | Li18F36Ti6 | 10.184 | 13 | −467.58963 | −0.064 | 0.0231 |
| VASP | r2scan+rvv10 (spin) | 500 | F8Ti2 | 12.871 | 9 | −88.83157 |  | 0.1337 |
| VASP | r2scan+rvv10 | 600 | F8Ti2 | 12.195 | 9 | −88.89187 | 0.122 | 0.0317 |
| VASP | r2scan+rvv10 | 600 | F8Ti2 | 12.195 | 30 | −88.89255 | 0.163 | 0.0321 |
| VASP | r2scan+rvv10 (spin) | 500 | Na6Li2Ti4F24 | 12.930 | 6 | −281.24898 |  | 0.0505 |
| VASP | r2scan+rvv10 | 600 | Na6Li2Ti4F24 | 12.587 | 3 | −281.21520 | 0.011 | 0.0094 |
| VASP | r2scan+rvv10 | 600 | Na6Li2Ti4F24 | 12.587 | 12 | −281.22526 | 0.100 | 0.0095 |
